# A search for the whole electrode reaction for S2: Cr2SnCl10

Its self-consistent runs, the preliminary ones and those for corrections included. Energies and band edges depend on the program, functional, cutoff and k-points
| Program | Functional | Cutoff (eV) | Cell | Å³/atom | k-points | Energy (eV) | Pressure (GPa) | Largest force (eV/Å) |
| --- | --- | --- | --- | --- | --- | --- | --- | --- |
| VASP | r2scan+rvv10 (spin) | 500 | Cr2Cl6 | 23.656 | 5 | −79.96390 |  | 0.0427 |
| VASP | r2scan+rvv10 (spin) | 600 | Cr2Cl6 | 22.091 | 5 | −80.05510 | 0.007 | 0.0025 |
| VASP | r2scan+rvv10 | 500 | Cr2Cl6 | 22.091 | 5 | −74.74173 |  | 0.5092 |
| VASP | r2scan+rvv10 (spin) | 500 | Cr2Cl6 | 22.091 | 5 | −80.00689 |  | 0.0048 |
| VASP | r2scan+rvv10 (spin) | 500 | Cr2Cl6 | 22.091 | 5 | −79.98529 |  | 0.0216 |
| VASP | r2scan+rvv10 (spin) | 500 | Cr4Cl12 | 22.091 | 4 | −160.01403 |  | 0.0074 |
| VASP | r2scan+rvv10 (spin) | 500 | Cr2Cl6 | 22.091 | 8 | −80.00792 |  | 0.0047 |
| VASP | r2scan+rvv10 (spin) | 500 | Cr4Cl12 | 22.091 | 4 | −159.97105 |  | 0.0191 |
| VASP | r2scan+rvv10 (spin) | 600 | Cr2Cl6 | 22.091 | 23 | −80.05475 | 0.097 | 0.0024 |
| VASP | r2scan+rvv10 (spin) | 500 | Sn4Cl16 | 35.209 | 6 | −212.02109 |  | 0.0291 |
| VASP | r2scan+rvv10 | 600 | Sn4Cl16 | 29.959 | 4 | −212.37503 | −0.001 | 0.0086 |
| VASP | r2scan+rvv10 | 600 | Sn4Cl16 | 29.959 | 14 | −212.38389 | 0.031 | 0.0149 |
| VASP | r2scan+rvv10 (spin) | 500 | Li1Cl1 | 16.998 | 10 | −14.03082 |  | 0.0000 |
| VASP | r2scan+rvv10 | 600 | Li1Cl1 | 16.451 | 10 | −14.03993 | −0.006 | 0.0000 |
| VASP | r2scan+rvv10 | 600 | Li1Cl1 | 16.451 | 35 | −14.04104 | 0.012 | 0.0000 |
| VASP | r2scan+rvv10 (spin) | 500 | Cr1 | 11.287 | 29 | −16.23287 |  | 0.0000 |
| VASP | r2scan+rvv10 | 600 | Cr1 | 11.220 | 72 | −16.24287 | 0.276 | 0.0000 |
| VASP | r2scan+rvv10 (spin) | 500 | Cr1 | 11.220 | 145 | −16.23007 |  | 0.0000 |
| VASP | r2scan+rvv10 | 500 | Cr1 | 11.220 | 145 | −16.23007 |  | 0.0000 |
| VASP | r2scan+rvv10 (spin) | 500 | Cr2 | 11.220 | 85 | −32.76103 |  | 0.0000 |
| VASP | r2scan+rvv10 (spin) | 500 | Cr2 | 11.220 | 333 | −32.45918 |  | 0.0000 |
| VASP | r2scan+rvv10 (spin) | 500 | Cr4 | 11.220 | 45 | −64.91827 |  | 0.0000 |
| VASP | r2scan+rvv10 (spin) | 500 | Cr4 | 11.220 | 115 | −64.92089 |  | 0.0012 |
| VASP | r2scan+rvv10 (spin) | 500 | Cr1 | 12.804 | 120 | −16.06865 |  | 0.0000 |
| VASP | r2scan+rvv10 (spin) | 500 | Cr2 | 12.804 | 70 | −32.92302 |  | 0.0000 |
| VASP | r2scan+rvv10 (spin) | 500 | Cr1 | 12.804 | 125 | −16.07335 |  | 0.0000 |
| VASP | r2scan+rvv10 (spin) | 600 | Cr2 | 12.816 | 44 | −32.94924 | −0.121 | 0.0000 |
| VASP | r2scan+rvv10 (spin) | 600 | Cr2 | 12.816 | 168 | −32.94986 | −0.245 | 0.0000 |
| VASP | r2scan+rvv10 (spin) | 500 | Cr1 | 12.816 | 120 | −16.06650 |  | 0.0000 |
| VASP | r2scan+rvv10 (spin) | 500 | Cr2 | 12.816 | 70 | −32.92281 |  | 0.0000 |
| VASP | r2scan+rvv10 (spin) | 500 | Cr1 | 12.816 | 125 | −16.07123 |  | 0.0000 |
| VASP | r2scan+rvv10 (spin) | 500 | Cr2 | 12.816 | 333 | −32.14680 |  | 0.0000 |
| VASP | r2scan+rvv10 (spin) | 500 | Cr1 | 12.816 | 145 | −16.07361 |  | 0.0000 |
| VASP | r2scan+rvv10 (spin) | 500 | Sn2 | 35.569 | 8 | −48.41334 |  | 0.0000 |
| VASP | r2scan+rvv10 | 600 | Sn2 | 34.987 | 20 | −48.59798 | −0.010 | 0.0000 |
| VASP | r2scan+rvv10 | 600 | Sn2 | 34.987 | 72 | −48.61379 | −0.014 | 0.0000 |
